# A molecule's splitting by DFT for F1-1: La2GaCu10Si5Sb6

Its self-consistent runs, the preliminary ones and those for corrections included. Energies and band edges depend on the cutoff and k-points, and different programs and functionals share no zero. A gap that is reported also takes in k-points off these meshes
| Program | Functional | Cutoff (eV) | Cell | Å³/atom | k-points | Energy (eV) | Band edges on its mesh (eV) | Pressure (GPa) | Largest force (eV/Å) |
| --- | --- | --- | --- | --- | --- | --- | --- | --- | --- |
| Our DFT code | r2scan | 500 | La2Cu10Ga1Si5Sb6 | 18.191 | 9 | −124826.36478 |  | 0.906 | 0.0758 |
| Our DFT code | r2scan | 500 | La2Cu10Ga1Si5Sb6 | 18.366 | 33 | −124826.49092 |  | −0.002 | 0.0047 |
| Our DFT code | r2scan | 500 | La2Cu10Ga1Si5Sb6 | 18.366 | 67 | −124826.50004 |  | −0.004 | 0.0294 |
| Our DFT code | r2scan | 500 | Ga1Cu10Sb6Si5La2 | 33.165 | 25 | −124824.47482 |  | −0.739 | 0.2287 |
| Our DFT code | r2scan | 500 | Ga1Cu10Sb6Si5La2 | 33.165 | 25 | −124824.47793 |  | −0.750 | 0.1283 |
| Our DFT code | r2scan (spin) | 500 | O2 | 975.000 | 1 | −1131.96611 | −7.3214 −3.9109 | −0.000 | 0.0026 |
| Our DFT code | r2scan (spin) | 500 | O2 | 975.000 | 1 | −1131.96611 | −7.3214 −3.9109 | −0.000 | 0.0023 |
| Our DFT code | r2scan (spin) | 500 | Ga2Cu20Sb12Si10La4O2 | 31.839 | 11 | −250783.30036 |  | −0.577 | 0.4105 |
| Our DFT code | r2scan | 500 | Ga2Cu20Sb12Si10La4 | 33.165 | 11 | −249648.96529 |  | −0.759 | 0.1296 |
| Our DFT code | r2scan (spin) | 500 | Ga2Cu20Sb12Si10La4O2 | 31.839 | 11 | −250783.33602 |  | −0.628 | 0.3808 |
| Our DFT code | r2scan (spin) | 500 | Ga2Cu20Sb12Si10La4O2 | 31.839 | 11 | −250783.33929 |  | −0.597 | 0.3793 |
| Our DFT code | r2scan (spin) | 500 | Ga2Cu20Sb12Si10La4O2 | 31.839 | 11 | −250783.34035 |  | −0.617 | 0.3901 |
| Our DFT code | r2scan (spin) | 500 | Ga2Cu20Sb12Si10La4O2 | 31.839 | 11 | −250783.53344 |  | −0.523 | 2.7386 |
| Our DFT code | r2scan (spin) | 500 | Ga2Cu20Sb12Si10La4O2 | 31.839 | 11 | −250780.95223 |  | −0.775 | 0.3292 |
| Our DFT code | r2scan (spin) | 500 | Ga2Cu20Sb12Si10La4O2 | 31.839 | 11 | −250780.96710 |  | −0.774 | 0.2881 |
| Our DFT code | r2scan (spin) | 500 | Ga2Cu20Sb12Si10La4O2 | 31.839 | 11 | −250780.98886 |  | −0.767 | 0.1719 |
| Our DFT code | r2scan (spin) | 500 | Ga2Cu20Sb12Si10La4O2 | 31.839 | 11 | −250781.03484 |  | −0.751 | 0.2493 |
| Our DFT code | r2scan (spin) | 500 | Ga2Cu20Sb12Si10La4O2 | 31.839 | 11 | −250781.14006 |  | −0.695 | 1.0597 |
| Our DFT code | r2scan (spin) | 500 | Ga2Cu20Sb12Si10La4O2 | 31.839 | 11 | −250781.14607 |  | −0.565 | 1.8756 |
| Our DFT code | r2scan (spin) | 500 | Ga2Cu20Sb12Si10La4O2 | 31.839 | 11 | −250781.05066 |  | −0.473 | 3.1447 |
| Our DFT code | r2scan (spin) | 500 | Ga2Cu20Sb12Si10La4O2 | 31.839 | 11 | −250781.35884 |  | −0.636 | 0.8381 |
| Our DFT code | r2scan (spin) | 500 | Ga2Cu20Sb12Si10La4O2 | 31.839 | 11 | −250781.70836 |  | −0.632 | 0.6347 |
| Our DFT code | r2scan (spin) | 500 | Ga2Cu20Sb12Si10La4O2 | 31.839 | 11 | −250782.39889 |  | −0.715 | 0.6702 |
| Our DFT code | r2scan (spin) | 500 | Ga2Cu20Sb12Si10La4O2 | 31.839 | 11 | −250782.81294 |  | −0.650 | 0.4245 |
| Our DFT code | r2scan (spin) | 500 | Ga2Cu20Sb12Si10La4O2 | 31.839 | 11 | −250783.00121 |  | −0.502 | 0.2751 |
| Our DFT code | r2scan (spin) | 500 | Ga2Cu20Sb12Si10La4O2 | 31.839 | 11 | −250783.16982 |  | −0.539 | 0.4200 |
| Our DFT code | r2scan (spin) | 500 | Ga2Cu20Sb12Si10La4O2 | 31.839 | 11 | −250784.30365 |  | −0.332 | 1.9980 |
| Our DFT code | r2scan (spin) | 500 | Ga2Cu20Sb12Si10La4O2 | 31.839 | 11 | −250781.14309 |  | −0.524 | 1.9810 |
| Our DFT code | r2scan (spin) | 500 | Ga2Cu20Sb12Si10La4O2 | 31.839 | 11 | −250781.09604 |  | −0.750 | 2.4085 |
| Our DFT code | r2scan (spin) | 500 | Ga2Cu20Sb12Si10La4O2 | 31.839 | 11 | −250781.20557 |  | −0.666 | 0.2384 |
| Our DFT code | r2scan (spin) | 500 | Ga2Cu20Sb12Si10La4O2 | 31.839 | 11 | −250781.21248 |  | −0.665 | 0.1896 |
| Our DFT code | r2scan (spin) | 500 | Ga2Cu20Sb12Si10La4O2 | 31.839 | 11 | −250781.21446 |  | −0.644 | 0.4081 |
| Our DFT code | r2scan (spin) | 500 | Ga2Cu20Sb12Si10La4O2 | 31.839 | 11 | −250781.21737 |  | −0.667 | 0.1973 |
| Our DFT code | r2scan (spin) | 500 | Ga2Cu20Sb12Si10La4O2 | 31.839 | 11 | −250781.21908 |  | −0.671 | 0.3032 |
| Our DFT code | r2scan (spin) | 500 | Ga2Cu20Sb12Si10La4O2 | 31.839 | 11 | −250781.22194 |  | −0.658 | 0.1206 |
| Our DFT code | r2scan (spin) | 500 | Ga2Cu20Sb12Si10La4O2 | 31.839 | 11 | −250781.22290 |  | −0.650 | 0.2056 |
| Our DFT code | r2scan (spin) | 500 | Ga2Cu20Sb12Si10La4O2 | 31.839 | 11 | −250781.22341 |  | −0.637 | 0.1206 |
| Our DFT code | r2scan (spin) | 500 | Ga2Cu20Sb12Si10La4O2 | 31.839 | 11 | −250781.22302 |  | −0.641 | 0.1208 |
| Our DFT code | r2scan (spin) | 500 | Ga2Cu20Sb12Si10La4O2 | 31.839 | 11 | −250781.22186 |  | −0.655 | 0.3543 |
| Our DFT code | r2scan (spin) | 500 | Ga2Cu20Sb12Si10La4O2 | 31.839 | 11 | −250780.95406 |  | −0.775 | 0.3261 |
| Our DFT code | r2scan (spin) | 500 | Ga2Cu20Sb12Si10La4O2 | 31.839 | 11 | −250780.96973 |  | −0.773 | 0.2780 |
| Our DFT code | r2scan (spin) | 500 | Ga2Cu20Sb12Si10La4O2 | 31.839 | 11 | −250780.99388 |  | −0.766 | 0.1499 |
| Our DFT code | r2scan (spin) | 500 | Ga2Cu20Sb12Si10La4O2 | 31.839 | 11 | −250781.04705 |  | −0.748 | 0.3231 |
| Our DFT code | r2scan (spin) | 500 | Ga2Cu20Sb12Si10La4O2 | 31.839 | 11 | −250781.10541 |  | −0.711 | 0.8142 |
| Our DFT code | r2scan (spin) | 500 | Ga2Cu20Sb12Si10La4O2 | 31.839 | 11 | −250781.07430 |  | −0.674 | 1.1712 |
| Our DFT code | r2scan (spin) | 500 | Ga2Cu20Sb12Si10La4O2 | 31.839 | 11 | −250781.02752 |  | −0.615 | 2.2964 |
| Our DFT code | r2scan (spin) | 500 | Ga2Cu20Sb12Si10La4O2 | 31.839 | 11 | −250781.03285 |  | −0.576 | 3.1062 |
| Our DFT code | r2scan (spin) | 500 | Ga2Cu20Sb12Si10La4O2 | 31.839 | 11 | −250781.16416 |  | −0.565 | 3.6877 |
| Our DFT code | r2scan (spin) | 500 | Ga2Cu20Sb12Si10La4O2 | 31.839 | 11 | −250781.09721 |  | −0.550 | 4.2028 |
| Our DFT code | r2scan (spin) | 500 | Ga2Cu20Sb12Si10La4O2 | 31.839 | 11 | −250781.01881 |  | −0.563 | 5.5655 |
| Our DFT code | r2scan (spin) | 500 | Ga2Cu20Sb12Si10La4O2 | 31.839 | 11 | −250782.20380 |  | −0.928 | 2.0074 |
| Our DFT code | r2scan (spin) | 500 | Ga2Cu20Sb12Si10La4O2 | 31.839 | 11 | −250783.22350 |  | −0.745 | 0.6766 |
| Our DFT code | r2scan (spin) | 500 | Ga2Cu20Sb12Si10La4O2 | 31.839 | 11 | −250784.57620 |  | −0.479 | 2.2992 |
| Our DFT code | r2scan (spin) | 500 | Ga2Cu20Sb12Si10La4O2 | 31.839 | 11 | −250781.42993 |  | −0.706 | 2.6880 |
| Our DFT code | r2scan (spin) | 500 | Ga2Cu20Sb12Si10La4O2 | 31.839 | 11 | −250781.99564 |  | −0.863 | 1.3822 |
| Our DFT code | r2scan (spin) | 500 | Ga2Cu20Sb12Si10La4O2 | 31.839 | 11 | −250782.20310 |  | −0.819 | 1.5081 |
| Our DFT code | r2scan (spin) | 500 | Ga2Cu20Sb12Si10La4O2 | 31.839 | 11 | −250782.15966 |  | −0.810 | 1.1700 |
| Our DFT code | r2scan (spin) | 500 | Ga2Cu20Sb12Si10La4O2 | 31.839 | 11 | −250782.25856 |  | −0.731 | 1.2877 |
| Our DFT code | r2scan (spin) | 500 | Ga2Cu20Sb12Si10La4O2 | 31.839 | 11 | −250782.24701 |  | −0.742 | 1.0473 |
| Our DFT code | r2scan (spin) | 500 | Ga2Cu20Sb12Si10La4O2 | 31.839 | 11 | −250782.13643 |  | −0.728 | 0.9791 |
| Our DFT code | r2scan (spin) | 500 | Ga2Cu20Sb12Si10La4O2 | 31.839 | 11 | −250782.08247 |  | −0.621 | 0.6874 |
| Our DFT code | r2scan (spin) | 500 | Ga2Cu20Sb12Si10La4O2 | 31.839 | 11 | −250780.95777 |  | −0.773 | 0.2435 |
| Our DFT code | r2scan (spin) | 500 | Ga2Cu20Sb12Si10La4O2 | 31.839 | 11 | −250780.93854 |  | −0.913 | 1.2076 |
| Our DFT code | r2scan (spin) | 500 | Ga2Cu20Sb12Si10La4O2 | 31.839 | 11 | −250780.82120 |  | −0.982 | 1.5151 |
| Our DFT code | r2scan (spin) | 500 | Ga2Cu20Sb12Si10La4O2 | 31.839 | 11 | −250780.46795 |  | −1.003 | 1.7081 |
| Our DFT code | r2scan (spin) | 500 | Ga2Cu20Sb12Si10La4O2 | 31.839 | 11 | −250780.38708 |  | −0.911 | 0.6068 |
| Our DFT code | r2scan (spin) | 500 | Ga2Cu20Sb12Si10La4O2 | 31.839 | 11 | −250780.68582 |  | −0.875 | 0.9151 |
| Our DFT code | r2scan (spin) | 500 | Ga2Cu20Sb12Si10La4O2 | 31.839 | 11 | −250781.05386 |  | −0.685 | 0.5289 |
| Our DFT code | r2scan (spin) | 500 | Ga2Cu20Sb12Si10La4O2 | 31.839 | 11 | −250781.39768 |  | −0.615 | 0.6318 |
| Our DFT code | r2scan (spin) | 500 | Ga2Cu20Sb12Si10La4O2 | 31.839 | 11 | −250781.73882 |  | −0.609 | 0.6517 |
| Our DFT code | r2scan (spin) | 500 | Ga2Cu20Sb12Si10La4O2 | 31.839 | 11 | −250782.09797 |  | −0.652 | 0.6109 |
| Our DFT code | r2scan (spin) | 500 | Ga2Cu20Sb12Si10La4O2 | 31.839 | 11 | −250782.64993 |  | −0.719 | 0.8014 |
| Our DFT code | r2scan (spin) | 500 | Ga2Cu20Sb12Si10La4O2 | 31.839 | 11 | −250783.13897 |  | −0.612 | 0.6150 |
| Our DFT code | r2scan (spin) | 500 | Ga2Cu20Sb12Si10La4O2 | 31.839 | 11 | −250783.41696 |  | −0.570 | 0.2911 |
| Our DFT code | r2scan (spin) | 500 | Ga2Cu20Sb12Si10La4O2 | 31.839 | 11 | −250784.94452 |  | −0.425 | 1.8244 |
| Our DFT code | r2scan (spin) | 500 | Ga2Cu20Sb12Si10La4O2 | 31.839 | 11 | −250780.36293 |  | −0.955 | 0.6196 |
| Our DFT code | r2scan (spin) | 500 | Ga2Cu20Sb12Si10La4O2 | 31.839 | 11 | −250780.32526 |  | −0.969 | 0.5078 |
| Our DFT code | r2scan (spin) | 500 | Ga2Cu20Sb12Si10La4O2 | 31.839 | 11 | −250780.36342 |  | −0.935 | 0.9396 |
| Our DFT code | r2scan (spin) | 500 | Ga2Cu20Sb12Si10La4O2 | 31.839 | 11 | −250780.35886 |  | −0.912 | 0.4776 |
| Our DFT code | r2scan (spin) | 500 | Ga2Cu20Sb12Si10La4O2 | 31.839 | 11 | −250780.35523 |  | −0.912 | 0.3508 |
| Our DFT code | r2scan (spin) | 500 | Ga2Cu20Sb12Si10La4O2 | 31.839 | 11 | −250780.36995 |  | −0.850 | 0.3514 |
| Our DFT code | r2scan (spin) | 500 | Ga2Cu20Sb12Si10La4O2 | 31.839 | 11 | −250780.39712 |  | −0.829 | 0.3416 |
| Our DFT code | r2scan (spin) | 500 | Ga2Cu20Sb12Si10La4O2 | 31.839 | 11 | −250780.43888 |  | −0.757 | 0.2793 |
| Our DFT code | r2scan (spin) | 500 | Ga2Cu20Sb12Si10La4O2 | 31.839 | 11 | −250780.45407 |  | −0.777 | 0.2731 |
| Our DFT code | r2scan (spin) | 500 | Ga2Cu20Sb12Si10La4O2 | 31.839 | 11 | −250780.48297 |  | −0.755 | 0.2496 |
| Our DFT code | r2scan (spin) | 500 | Ga2Cu20Sb12Si10La4O2 | 31.839 | 11 | −250780.52716 |  | −0.784 | 0.4783 |
| Our DFT code | r2scan (spin) | 500 | Ga2Cu20Sb12Si10La4O2 | 31.839 | 11 | −250780.55288 |  | −0.713 | 0.5175 |
| Our DFT code | r2scan (spin) | 500 | Ga2Cu20Sb12Si10La4O2 | 31.839 | 11 | −250780.59158 |  | −0.736 | 0.3168 |
| Our DFT code | r2scan (spin) | 500 | Ga2Cu20Sb12Si10La4O2 | 31.839 | 11 | −250780.64693 |  | −0.698 | 0.3806 |
| Our DFT code | r2scan (spin) | 500 | Ga2Cu20Sb12Si10La4O2 | 31.839 | 11 | −250780.73319 |  | −0.650 | 0.3006 |
| Our DFT code | r2scan (spin) | 500 | Ga2Cu20Sb12Si10La4O2 | 31.839 | 11 | −250780.81345 |  | −0.642 | 0.3024 |
| Our DFT code | r2scan (spin) | 500 | Ga2Cu20Sb12Si10La4O2 | 31.839 | 11 | −250780.87005 |  | −0.621 | 0.3044 |
| Our DFT code | r2scan (spin) | 500 | Ga2Cu20Sb12Si10La4O2 | 31.839 | 11 | −250780.91388 |  | −0.654 | 0.2112 |
| Our DFT code | r2scan (spin) | 500 | Ga2Cu20Sb12Si10La4O2 | 31.839 | 11 | −250780.93588 |  | −0.761 | 0.2812 |
| Our DFT code | r2scan | 500 | Ga2Cu20Sb12Si10La4 | 33.165 | 11 | −249648.95829 |  | −0.748 | 0.2304 |
| Our DFT code | r2scan (spin) | 500 | Ga2Cu20Sb12Si10La4O2 | 31.839 | 11 | −250780.94055 |  | −0.755 | 0.2306 |
| Our DFT code | r2scan (spin) | 500 | Ga2Cu20Sb12Si10La4O2 | 31.839 | 11 | −250780.93429 |  | −0.738 | 0.2311 |
| Our DFT code | r2scan (spin) | 500 | Ga2Cu20Sb12Si10La4O2 | 31.839 | 11 | −250780.90323 |  | −0.702 | 0.8582 |
| Our DFT code | r2scan (spin) | 500 | Ga2Cu20Sb12Si10La4O2 | 31.839 | 11 | −250780.87661 |  | −0.636 | 2.4486 |
| Our DFT code | r2scan (spin) | 500 | Ga2Cu20Sb12Si10La4O2 | 31.839 | 11 | −250780.98313 |  | −0.886 | 0.7378 |
| Our DFT code | r2scan (spin) | 500 | Ga2Cu20Sb12Si10La4O2 | 31.839 | 11 | −250781.01903 |  | −0.971 | 1.7002 |
| Our DFT code | r2scan (spin) | 500 | Ga2Cu20Sb12Si10La4O2 | 31.839 | 11 | −250781.11430 |  | −0.887 | 1.0590 |
| Our DFT code | r2scan (spin) | 500 | Ga2Cu20Sb12Si10La4O2 | 31.839 | 11 | −250781.17680 |  | −0.894 | 0.8842 |
| Our DFT code | r2scan (spin) | 500 | Ga2Cu20Sb12Si10La4O2 | 31.839 | 11 | −250781.29679 |  | −0.921 | 0.5155 |
| Our DFT code | r2scan (spin) | 500 | Ga2Cu20Sb12Si10La4O2 | 31.839 | 11 | −250781.51104 |  | −1.005 | 0.4185 |
| Our DFT code | r2scan (spin) | 500 | Ga2Cu20Sb12Si10La4O2 | 31.839 | 11 | −250781.68776 |  | −0.877 | 0.3732 |
| Our DFT code | r2scan (spin) | 500 | Ga2Cu20Sb12Si10La4O2 | 31.839 | 11 | −250781.67934 |  | −0.847 | 0.5462 |
| Our DFT code | r2scan (spin) | 500 | Ga2Cu20Sb12Si10La4O2 | 31.839 | 11 | −250783.26752 |  | −0.776 | 2.5940 |
| Our DFT code | r2scan (spin) | 500 | Ga2Cu20Sb12Si10La4O2 | 31.839 | 11 | −250780.92887 |  | −0.767 | 0.2351 |
| Our DFT code | r2scan (spin) | 500 | Ga2Cu20Sb12Si10La4O2 | 31.839 | 11 | −250780.92325 |  | −0.780 | 0.3011 |
| Our DFT code | r2scan (spin) | 500 | Ga2Cu20Sb12Si10La4O2 | 31.839 | 11 | −250780.92471 |  | −0.807 | 0.2332 |
| Our DFT code | r2scan (spin) | 500 | Ga2Cu20Sb12Si10La4O2 | 31.839 | 11 | −250780.93070 |  | −0.826 | 0.2340 |
| Our DFT code | r2scan (spin) | 500 | Ga2Cu20Sb12Si10La4O2 | 31.839 | 11 | −250780.93606 |  | −0.761 | 0.2789 |
| Our DFT code | r2scan (spin) | 500 | Ga2Cu20Sb12Si10La4O2 | 31.839 | 11 | −250780.77394 |  | −1.071 | 1.2658 |
| Our DFT code | r2scan (spin) | 500 | Ga2Cu20Sb12Si10La4O2 | 31.839 | 11 | −250780.83909 |  | −1.077 | 0.8563 |
| Our DFT code | r2scan (spin) | 500 | Ga2Cu20Sb12Si10La4O2 | 31.839 | 11 | −250781.11038 |  | −0.986 | 1.0453 |
| Our DFT code | r2scan (spin) | 500 | Ga2Cu20Sb12Si10La4O2 | 31.839 | 11 | −250781.21653 |  | −0.929 | 1.1539 |
| Our DFT code | r2scan (spin) | 500 | Ga2Cu20Sb12Si10La4O2 | 31.839 | 11 | −250781.67167 |  | −0.968 | 0.5190 |
| Our DFT code | r2scan (spin) | 500 | Ga2Cu20Sb12Si10La4O2 | 31.839 | 11 | −250781.33507 |  | −0.880 | 0.6134 |
| Our DFT code | r2scan (spin) | 500 | Ga2Cu20Sb12Si10La4O2 | 31.839 | 11 | −250781.71085 |  | −0.912 | 0.6163 |
| Our DFT code | r2scan (spin) | 500 | Ga2Cu20Sb12Si10La4O2 | 31.839 | 11 | −250782.17334 |  | −1.013 | 0.7470 |
| Our DFT code | r2scan (spin) | 500 | Ga2Cu20Sb12Si10La4O2 | 31.839 | 11 | −250782.58698 |  | −0.953 | 0.3969 |
| Our DFT code | r2scan (spin) | 500 | Ga2Cu20Sb12Si10La4O2 | 31.839 | 11 | −250782.49257 |  | −0.957 | 0.4507 |
| Our DFT code | r2scan (spin) | 500 | Ga2Cu20Sb12Si10La4O2 | 31.839 | 11 | −250781.96628 |  | −0.962 | 0.4582 |
| Our DFT code | r2scan (spin) | 500 | Ga2Cu20Sb12Si10La4O2 | 31.839 | 11 | −250781.43483 |  | −0.935 | 1.3546 |
| Our DFT code | r2scan (spin) | 500 | Ga2Cu20Sb12Si10La4O2 | 31.839 | 11 | −250782.21746 |  | −0.731 | 2.8995 |
| Our DFT code | r2scan (spin) | 500 | Ga2Cu20Sb12Si10La4O2 | 31.839 | 11 | −250781.41984 |  | −0.963 | 1.1580 |
| Our DFT code | r2scan (spin) | 500 | Ga2Cu20Sb12Si10La4O2 | 31.839 | 11 | −250781.46687 |  | −0.975 | 0.4369 |
| Our DFT code | r2scan (spin) | 500 | Ga2Cu20Sb12Si10La4O2 | 31.839 | 11 | −250781.36843 |  | −0.980 | 0.5178 |
| Our DFT code | r2scan (spin) | 500 | Ga2Cu20Sb12Si10La4O2 | 31.839 | 11 | −250781.28156 |  | −0.974 | 0.5983 |
| Our DFT code | r2scan (spin) | 500 | Ga2Cu20Sb12Si10La4O2 | 31.839 | 11 | −250781.15153 |  | −0.924 | 0.4723 |
| Our DFT code | r2scan (spin) | 500 | Ga2Cu20Sb12Si10La4O2 | 31.839 | 11 | −250781.17779 |  | −0.953 | 0.4163 |
| Our DFT code | r2scan (spin) | 500 | Ga2Cu20Sb12Si10La4O2 | 31.839 | 11 | −250781.22354 |  | −0.994 | 0.4066 |
| Our DFT code | r2scan (spin) | 500 | Ga2Cu20Sb12Si10La4O2 | 31.839 | 11 | −250781.23926 |  | −1.074 | 0.3552 |
| Our DFT code | r2scan (spin) | 500 | Ga2Cu20Sb12Si10La4O2 | 31.839 | 11 | −250781.25006 |  | −1.038 | 0.8212 |
| Our DFT code | r2scan (spin) | 500 | Ga2Cu20Sb12Si10La4O2 | 31.839 | 11 | −250781.30242 |  | −1.118 | 0.3119 |
| Our DFT code | r2scan (spin) | 500 | Ga2Cu20Sb12Si10La4O2 | 31.839 | 11 | −250781.31392 |  | −1.119 | 0.3030 |
| Our DFT code | r2scan (spin) | 500 | Ga2Cu20Sb12Si10La4O2 | 31.839 | 11 | −250781.33960 |  | −1.107 | 0.2608 |
| Our DFT code | r2scan (spin) | 500 | Ga2Cu20Sb12Si10La4O2 | 31.839 | 11 | −250781.30859 |  | −1.040 | 0.3187 |
| Our DFT code | r2scan (spin) | 500 | Ga2Cu20Sb12Si10La4O2 | 31.839 | 11 | −250781.32863 |  | −1.034 | 0.2402 |
| Our DFT code | r2scan (spin) | 500 | Ga2Cu20Sb12Si10La4O2 | 31.839 | 11 | −250781.33829 |  | −1.032 | 0.2597 |
| Our DFT code | r2scan (spin) | 500 | Ga2Cu20Sb12Si10La4O2 | 31.839 | 11 | −250781.35093 |  | −1.064 | 0.2397 |
| Our DFT code | r2scan (spin) | 500 | Ga2Cu20Sb12Si10La4O2 | 31.839 | 11 | −250781.34421 |  | −1.090 | 0.2400 |
| Our DFT code | r2scan (spin) | 500 | Ga2Cu20Sb12Si10La4O2 | 31.839 | 11 | −250781.34881 |  | −1.090 | 0.2388 |
| Our DFT code | r2scan (spin) | 500 | Ga2Cu20Sb12Si10La4O2 | 31.839 | 11 | −250781.35115 |  | −1.099 | 0.2387 |
| Our DFT code | r2scan (spin) | 500 | Ga2Cu20Sb12Si10La4O2 | 31.839 | 11 | −250781.35369 |  | −1.099 | 0.2393 |
| Our DFT code | r2scan (spin) | 500 | Ga2Cu20Sb12Si10La4O2 | 31.839 | 11 | −250781.35619 |  | −1.092 | 0.2402 |
| Our DFT code | r2scan (spin) | 500 | Ga2Cu20Sb12Si10La4O2 | 31.839 | 11 | −250780.84202 |  | −0.984 | 1.1433 |
| Our DFT code | r2scan (spin) | 500 | Ga2Cu20Sb12Si10La4O2 | 31.839 | 11 | −250780.85636 |  | −0.739 | 2.1519 |
| Our DFT code | r2scan (spin) | 500 | Ga2Cu20Sb12Si10La4O2 | 31.839 | 11 | −250780.90166 |  | −0.797 | 0.2304 |
| Our DFT code | r2scan (spin) | 500 | Ga2Cu20Sb12Si10La4O2 | 31.839 | 11 | −250780.91122 |  | −0.788 | 0.2309 |
| Our DFT code | r2scan (spin) | 500 | Ga2Cu20Sb12Si10La4O2 | 31.839 | 11 | −250780.91688 |  | −0.759 | 0.2321 |
| Our DFT code | r2scan (spin) | 500 | Ga2Cu20Sb12Si10La4O2 | 31.839 | 11 | −250780.91593 |  | −0.761 | 0.2329 |
| Our DFT code | r2scan (spin) | 500 | Ga2Cu20Sb12Si10La4O2 | 31.839 | 11 | −250780.91735 |  | −0.785 | 0.5924 |
| Our DFT code | r2scan (spin) | 500 | Ga2Cu20Sb12Si10La4O2 | 31.839 | 11 | −250780.92129 |  | −0.757 | 0.2334 |
| Our DFT code | r2scan (spin) | 500 | Ga2Cu20Sb12Si10La4O2 | 31.839 | 11 | −250780.92428 |  | −0.767 | 0.2327 |
| Our DFT code | r2scan (spin) | 500 | Ga2Cu20Sb12Si10La4O2 | 31.839 | 11 | −250780.92764 |  | −0.779 | 0.2328 |
| Our DFT code | r2scan (spin) | 500 | Ga2Cu20Sb12Si10La4O2 | 31.839 | 11 | −250780.93088 |  | −0.775 | 0.2327 |
| Our DFT code | r2scan (spin) | 500 | Ga2Cu20Sb12Si10La4O2 | 31.839 | 11 | −250780.93368 |  | −0.768 | 0.2326 |
| Our DFT code | r2scan (spin) | 500 | Ga2Cu20Sb12Si10La4O2 | 31.839 | 11 | −250780.93619 |  | −0.765 | 0.2325 |
| Our DFT code | r2scan (spin) | 500 | Ga2Cu20Sb12Si10La4O2 | 31.839 | 11 | −250780.93838 |  | −0.764 | 0.2324 |
| Our DFT code | r2scan (spin) | 500 | Ga2Cu20Sb12Si10La4O2 | 31.839 | 11 | −250780.93769 |  | −0.800 | 0.2980 |
| Our DFT code | r2scan (spin) | 500 | Ga2Cu20Sb12Si10La4O2 | 31.839 | 11 | −250780.95507 |  | −0.776 | 0.3238 |
| Our DFT code | r2scan (spin) | 500 | Ga2Cu20Sb12Si10La4O2 | 31.839 | 11 | −250780.95629 |  | −0.839 | 1.1599 |
| Our DFT code | r2scan (spin) | 500 | Ga2Cu20Sb12Si10La4O2 | 31.839 | 11 | −250780.84788 |  | −0.988 | 1.8220 |
| Our DFT code | r2scan (spin) | 500 | Ga2Cu20Sb12Si10La4O2 | 31.839 | 11 | −250781.03089 |  | −0.765 | 0.7182 |
| Our DFT code | r2scan (spin) | 500 | Ga2Cu20Sb12Si10La4O2 | 31.839 | 11 | −250781.12019 |  | −0.669 | 1.1773 |
| Our DFT code | r2scan (spin) | 500 | Ga2Cu20Sb12Si10La4O2 | 31.839 | 11 | −250781.16366 |  | −0.585 | 1.3371 |
| Our DFT code | r2scan (spin) | 500 | Ga2Cu20Sb12Si10La4O2 | 31.839 | 11 | −250781.09716 |  | −0.585 | 1.5998 |
| Our DFT code | r2scan (spin) | 500 | Ga2Cu20Sb12Si10La4O2 | 31.839 | 11 | −250781.21744 |  | −0.665 | 0.6473 |
| Our DFT code | r2scan (spin) | 500 | Ga2Cu20Sb12Si10La4O2 | 31.839 | 11 | −250781.75329 |  | −0.676 | 0.9688 |
| Our DFT code | r2scan (spin) | 500 | Ga2Cu20Sb12Si10La4O2 | 31.839 | 11 | −250782.12440 |  | −0.797 | 0.4894 |
| Our DFT code | r2scan (spin) | 500 | Ga2Cu20Sb12Si10La4O2 | 31.839 | 11 | −250782.76652 |  | −0.800 | 0.5748 |
| Our DFT code | r2scan (spin) | 500 | Ga2Cu20Sb12Si10La4O2 | 31.839 | 11 | −250783.18346 |  | −0.694 | 0.4472 |
| Our DFT code | r2scan (spin) | 500 | Ga2Cu20Sb12Si10La4O2 | 31.839 | 11 | −250783.23771 |  | −0.615 | 0.3714 |
| Our DFT code | r2scan (spin) | 500 | Ga2Cu20Sb12Si10La4O2 | 31.839 | 11 | −250783.30169 |  | −0.595 | 0.3130 |
| Our DFT code | r2scan (spin) | 500 | Ga2Cu20Sb12Si10La4O2 | 31.839 | 11 | −250780.94491 |  | −0.905 | 0.9247 |
| Our DFT code | r2scan (spin) | 500 | Ga2Cu20Sb12Si10La4O2 | 31.839 | 11 | −250780.99319 |  | −0.786 | 0.9863 |
| Our DFT code | r2scan (spin) | 500 | Ga2Cu20Sb12Si10La4O2 | 31.839 | 11 | −250781.01091 |  | −0.742 | 0.2603 |
| Our DFT code | r2scan (spin) | 500 | Ga2Cu20Sb12Si10La4O2 | 31.839 | 11 | −250781.00020 |  | −0.765 | 0.1733 |
| Our DFT code | r2scan (spin) | 500 | Ga2Cu20Sb12Si10La4O2 | 31.839 | 11 | −250780.98766 |  | −0.732 | 0.8131 |
| Our DFT code | r2scan (spin) | 500 | Ga2Cu20Sb12Si10La4O2 | 31.839 | 11 | −250780.98943 |  | −0.762 | 0.1385 |
| Our DFT code | r2scan (spin) | 500 | Ga2Cu20Sb12Si10La4O2 | 31.839 | 11 | −250780.98486 |  | −0.764 | 0.1361 |
| Our DFT code | r2scan (spin) | 500 | Ga2Cu20Sb12Si10La4O2 | 31.839 | 11 | −250780.98084 |  | −0.765 | 0.1356 |
| Our DFT code | r2scan (spin) | 500 | Ga2Cu20Sb12Si10La4O2 | 31.839 | 11 | −250780.97782 |  | −0.760 | 0.1352 |
| Our DFT code | r2scan (spin) | 500 | Ga2Cu20Sb12Si10La4O2 | 31.839 | 11 | −250780.97517 |  | −0.771 | 0.1547 |
| Our DFT code | r2scan (spin) | 500 | Ga2Cu20Sb12Si10La4O2 | 31.839 | 11 | −250780.97266 |  | −0.760 | 0.1768 |
| Our DFT code | r2scan (spin) | 500 | Ga2Cu20Sb12Si10La4O2 | 31.839 | 11 | −250780.97075 |  | −0.768 | 0.1333 |
| Our DFT code | r2scan (spin) | 500 | Ga2Cu20Sb12Si10La4O2 | 31.839 | 11 | −250780.96874 |  | −0.765 | 0.1329 |
| Our DFT code | r2scan (spin) | 500 | Ga2Cu20Sb12Si10La4O2 | 31.839 | 11 | −250780.97222 |  | −0.763 | 0.1337 |
| Our DFT code | r2scan (spin) | 500 | Ga2Cu20Sb12Si10La4O2 | 31.839 | 11 | −250783.30226 |  | −0.445 | 0.3318 |
| Our DFT code | r2scan (spin) | 500 | Ga2Cu20Sb12Si10La4O2 | 31.839 | 11 | −250783.30155 |  | −0.595 | 0.3123 |
| Our DFT code | r2scan (spin) | 500 | Ga2Cu20Sb12Si10La4O2 | 31.839 | 11 | −250783.21335 |  | −0.468 | 0.3354 |
| Our DFT code | r2scan (spin) | 500 | Ga2Cu20Sb12Si10La4O2 | 31.839 | 11 | −250783.24365 |  | −0.571 | 0.3129 |
| Our DFT code | r2scan (spin) | 500 | Ga2Cu20Sb12Si10La4O2 | 31.839 | 11 | −250783.34104 |  | −0.627 | 0.3857 |
| Our DFT code | r2scan (spin) | 500 | Ga2Cu20Sb12Si10La4O2 | 31.839 | 11 | −250783.34607 |  | −0.464 | 0.2757 |
| Our DFT code | r2scan (spin) | 500 | Ga2Cu20Sb12Si10La4O2 | 31.839 | 11 | −250786.82593 |  | −0.553 | 0.3454 |
| Our DFT code | r2scan (spin) | 500 | Ga2Cu20Sb12Si10La4O2 | 31.839 | 18 | −250783.33370 |  | −0.608 | 0.3813 |
| Our DFT code | r2scan | 500 | Ga2Cu20Sb12Si10La4 | 33.165 | 18 | −249648.96471 |  | −0.749 | 0.1242 |
| Our DFT code | r2scan | 500 | Ga2Cu20Sb12Si10La4 | 33.165 | 11 | −249648.96523 |  | −0.760 | 0.1358 |
| Our DFT code | r2scan (spin) | 500 | Ga2Cu20Sb12Si10La4O2 | 31.839 | 18 | −250780.93862 |  | −0.754 | 0.2340 |
| Our DFT code | r2scan | 500 | Ga2Cu20Sb12Si10La4 | 33.165 | 18 | −249648.95804 |  | −0.738 | 0.2314 |
| Our DFT code | r2scan (spin) | 500 | Ga2Cu20Sb12Si10La4O2 | 31.839 | 18 | −250783.34683 |  | −0.456 | 0.2850 |
| Our DFT code | r2scan | 500 | Ga2Cu20Sb12Si10La4 | 33.165 | 11 | −249648.96541 |  | −0.753 | 0.1295 |
| Our DFT code | r2scan (spin) | 500 | Ga2Cu20Sb12Si10La4O2 | 31.839 | 18 | −250786.82191 |  | −0.542 | 0.3521 |

Further known sources of error: the slab's atoms that were held still.
